# The insertion of one atom for F1-1: MgGa2Ge20

Its self-consistent runs, the preliminary ones and those for corrections included. Energies and band edges depend on the cutoff and k-points, and different programs and functionals share no zero
| Program | Functional | Cutoff (eV) | Cell | Å³/atom | k-points | Energy (eV) | Pressure (GPa) | Largest force (eV/Å) |
| --- | --- | --- | --- | --- | --- | --- | --- | --- |
| VASP | r2scan+rvv10 | 600 | Mg1Ga2Ge20H1 | 21.875 | 16 | −298.08460 | −1.013 | 0.1598 |
| VASP | r2scan+rvv10 (spin) | 600 | Mg1Ga2Ge20H1 | 21.875 | 16 | −298.08459 | −0.987 | 0.1597 |
| VASP | r2scan+rvv10 (spin) | 600 | Mg1Ga2Ge20H1 | 21.875 | 16 | −298.08458 | −0.896 | 0.1596 |
| VASP | r2scan+rvv10 | 600 | Mg1Ga2Ge20H1 | 21.465 | 16 | −298.11743 | 0.072 | 0.0233 |
| VASP | r2scan+rvv10 | 600 | Mg1Ga2Ge20H1 | 22.296 | 25 | −297.46701 | −1.000 | 0.1619 |
| VASP | r2scan+rvv10 (spin) | 600 | Mg1Ga2Ge20H1 | 22.296 | 25 | −297.47371 | −0.968 | 0.1711 |
| VASP | r2scan+rvv10 (spin) | 600 | Mg1Ga2Ge20H1 | 22.296 | 25 | −297.47374 | −0.572 | 0.1723 |
| VASP | r2scan+rvv10 | 600 | Mg1Ga2Ge20H1 | 21.749 | 25 | −297.49106 | 0.035 | 0.0260 |
| VASP | r2scan+rvv10 | 600 | Mg1Ga2Ge20H1 | 21.545 | 16 | −298.11905 | 0.034 | 0.0109 |
| VASP | r2scan+rvv10 | 600 | Mg1Ga2Ge20H1 | 21.545 | 21 | −298.17365 | −0.000 | 0.1146 |
| VASP | r2scan+rvv10 | 600 | Mg1Ga2Ge20 | 21.884 | 8 | −295.13937 | 0.030 | 0.0053 |
| VASP | r2scan+rvv10 | 600 | Mg1Ga2Ge20 | 21.884 | 10 | −295.19058 | 1.008 | 0.0242 |
| VASP | r2scan+rvv10 | 600 | Mg1Ga2Ge20 | 22.206 | 16 | −295.15843 | −0.005 | 0.0183 |
| VASP | r2scan+rvv10 | 600 | Mg1Ga2Ge20 | 22.206 | 21 | −295.20935 | −0.100 | 0.0228 |
